# A search for the voltage window for F2-1: Y2Si3Se3F30

Its self-consistent runs, the preliminary ones and those for corrections included. Energies and band edges depend on the cutoff and k-points, and different programs and functionals share no zero
| Program | Functional | Cutoff (eV) | Cell | Å³/atom | k-points | Energy (eV) | Pressure (GPa) | Largest force (eV/Å) |
| --- | --- | --- | --- | --- | --- | --- | --- | --- |
| VASP | r2scan+rvv10 (spin) | 500 | Se4F16 | 16.294 | 8 | −138.18977 |  | 0.1447 |
| VASP | r2scan+rvv10 | 600 | Se4F16 | 14.536 | 6 | −138.24215 | 0.031 | 0.0111 |
| VASP | r2scan+rvv10 | 600 | Se4F16 | 14.631 | 6 | −138.24757 | −0.060 | 0.0100 |
| VASP | r2scan+rvv10 | 600 | Se4F16 | 14.631 | 24 | −138.24700 | −0.112 | 0.0099 |
| VASP | r2scan+rvv10 (spin) | 500 | Si1F4 | 17.475 | 8 | −36.79528 |  | 0.0254 |
| VASP | r2scan+rvv10 | 600 | Si1F4 | 14.423 | 7 | −36.85675 | 0.020 | 0.0043 |
| VASP | r2scan+rvv10 | 600 | Si1F4 | 14.460 | 8 | −36.85615 | −0.001 | 0.0003 |
| VASP | r2scan+rvv10 | 600 | Si1F4 | 14.460 | 20 | −36.85609 | −0.088 | 0.0003 |
| VASP | r2scan+rvv10 (spin) | 500 | Y4Si4F28 | 12.203 | 6 | −335.28802 |  | 0.0572 |
| VASP | r2scan+rvv10 | 600 | Y4Si4F28 | 11.975 | 4 | −335.17818 | 0.015 | 0.0069 |
| VASP | r2scan+rvv10 | 600 | Y4Si4F28 | 11.975 | 18 | −335.17823 | −0.000 | 0.0078 |
| VASP | r2scan+rvv10 (spin) | 500 | Li6Si3F18 | 9.631 | 10 | −193.22215 |  | 0.0430 |
| VASP | r2scan+rvv10 | 600 | Li6Si3F18 | 9.460 | 6 | −193.21027 | −0.025 | 0.0088 |
| VASP | r2scan+rvv10 | 600 | Li6Si3F18 | 9.460 | 19 | −193.21031 | −0.156 | 0.0083 |
